# A search for the whole electrode reaction for TlF3: Yb5Tl3F24

Its self-consistent runs, the preliminary ones and those for corrections included. Energies and band edges depend on the cutoff and k-points, and different programs and functionals share no zero
| Program | Functional | Cutoff (eV) | Cell | Å³/atom | k-points | Energy (eV) | Pressure (GPa) | Largest force (eV/Å) |
| --- | --- | --- | --- | --- | --- | --- | --- | --- |
| VASP | r2scan+rvv10 (spin) | 500 | F4 | 16.223 | 26 | −11.47967 |  | 0.2208 |
| VASP | r2scan+rvv10 | 600 | F4 | 12.840 | 18 | −11.53380 | 0.093 | 0.0359 |
| VASP | r2scan+rvv10 | 600 | F4 | 13.052 | 21 | −11.53625 | −0.015 | 0.0032 |
| VASP | r2scan+rvv10 | 600 | F4 | 13.052 | 105 | −11.53614 | −0.110 | 0.0033 |
| VASP | r2scan+rvv10 (spin) | 500 | Tl16F40 | 13.652 | 6 | −1069.70935 |  | 0.1961 |
| VASP | r2scan+rvv10 | 600 | Tl16F40 | 13.456 | 4 | −1069.61430 | 0.059 | 0.0264 |
| VASP | r2scan+rvv10 | 600 | Tl16F40 | 13.456 | 8 | −1069.61470 | 0.003 | 0.0257 |
| VASP | r2scan+rvv10 (spin) | 500 | Li1F1 | 8.176 | 20 | −13.27824 |  | 0.0000 |
| VASP | r2scan+rvv10 | 600 | Li1F1 | 7.865 | 16 | −13.28396 | 0.098 | 0.0000 |
| VASP | r2scan+rvv10 | 600 | Li1F1 | 7.865 | 56 | −13.28395 | −0.220 | 0.0000 |
| VASP | r2scan+rvv10 (spin) | 500 | Tl2 | 30.005 | 18 | −105.02518 |  | 0.0000 |
| VASP | r2scan+rvv10 | 600 | Tl2 | 29.203 | 36 | −105.19971 | 0.012 | 0.0000 |
| VASP | r2scan+rvv10 | 600 | Tl2 | 29.203 | 180 | −105.20740 | −0.082 | 0.0000 |
| VASP | r2scan+rvv10 | 600 | Tl2 | 29.172 | 180 | −105.22096 | −0.013 | 0.0000 |
